# Phonons of S2 in DFT: MnSnN6O18

Calculated with VASP (r²SCAN+rVV10) and phonopy.

## The displacements

| Run | Atom | Displacement (Å) | Energy above the undisplaced cell (meV) | Restoring force over displacement (eV/Å²) | Electronic steps |
| --- | --- | --- | --- | --- | --- |
| 1 | N 1 | 0.0020 −0.0118 0.0160 | 9.64 | 48.715 | 24 |
| 2 | N 1 | 0.0109 −0.0050 −0.0160 | 12.10 | 61.919 | 23 |
| 3 | N 1 | 0.0149 0.0133 −0.0001 | 16.23 | 78.806 | 23 |
| 4 | N 3 | 0.0020 −0.0118 0.0160 | 10.67 | 51.371 | 23 |
| 5 | N 3 | 0.0109 −0.0050 −0.0160 | 6.39 | 32.719 | 23 |
| 6 | N 3 | 0.0149 0.0133 −0.0001 | 13.32 | 66.220 | 24 |
| 7 | N 5 | 0.0020 −0.0118 0.0160 | 11.69 | 57.007 | 25 |
| 8 | N 5 | 0.0109 −0.0050 −0.0160 | 10.38 | 50.967 | 23 |
| 9 | N 5 | 0.0149 0.0133 −0.0001 | 18.02 | 92.573 | 24 |
| 10 | O 13 | 0.0020 −0.0118 0.0160 | 7.84 | 37.265 | 24 |
| 11 | O 13 | 0.0109 −0.0050 −0.0160 | 6.21 | 30.708 | 23 |
| 12 | O 13 | 0.0149 0.0133 −0.0001 | 7.09 | 36.024 | 23 |
| 13 | O 15 | 0.0020 −0.0118 0.0160 | 3.18 | 14.923 | 23 |
| 14 | O 15 | 0.0109 −0.0050 −0.0160 | 2.17 | 11.050 | 23 |
| 15 | O 15 | 0.0149 0.0133 −0.0001 | 8.68 | 43.131 | 24 |
| 16 | O 17 | 0.0020 −0.0118 0.0160 | 5.16 | 27.841 | 23 |
| 17 | O 17 | 0.0109 −0.0050 −0.0160 | 5.41 | 26.684 | 24 |
| 18 | O 17 | 0.0149 0.0133 −0.0001 | 11.78 | 54.267 | 24 |
| 19 | O 19 | 0.0020 −0.0118 0.0160 | 3.23 | 15.521 | 23 |
| 20 | O 19 | 0.0109 −0.0050 −0.0160 | 4.59 | 21.547 | 23 |
| 21 | O 19 | 0.0149 0.0133 −0.0001 | 6.41 | 32.722 | 24 |
| 22 | O 21 | 0.0020 −0.0118 0.0160 | 5.17 | 26.255 | 24 |
| 23 | O 21 | 0.0109 −0.0050 −0.0160 | 1.46 | 6.090 | 23 |
| 24 | O 21 | 0.0149 0.0133 −0.0001 | 3.81 | 17.735 | 23 |
| 25 | O 29 | 0.0020 −0.0118 0.0160 | 2.44 | 11.517 | 23 |
| 26 | O 29 | 0.0109 −0.0050 −0.0160 | 1.88 | 11.187 | 24 |
| 27 | O 29 | 0.0149 0.0133 −0.0001 | 12.65 | 59.964 | 23 |
| 28 | O 31 | 0.0020 −0.0118 0.0160 | 5.77 | 28.792 | 23 |
| 29 | O 31 | 0.0109 −0.0050 −0.0160 | 4.76 | 21.400 | 23 |
| 30 | O 31 | 0.0149 0.0133 −0.0001 | 3.99 | 20.410 | 23 |
| 31 | O 33 | 0.0020 −0.0118 0.0160 | 4.95 | 26.142 | 23 |
| 32 | O 33 | 0.0109 −0.0050 −0.0160 | 1.78 | 8.424 | 23 |
| 33 | O 33 | 0.0149 0.0133 −0.0001 | 4.93 | 25.365 | 23 |
| 34 | O 37 | 0.0020 −0.0118 0.0160 | 1.42 | 8.350 | 23 |
| 35 | O 37 | 0.0109 −0.0050 −0.0160 | 7.71 | 34.509 | 24 |
| 36 | O 37 | 0.0149 0.0133 −0.0001 | 4.30 | 19.713 | 23 |
| 37 | Mn 49 | 0.0020 −0.0118 0.0160 | 1.53 | 7.580 | 24 |
| 38 | Mn 49 | 0.0109 −0.0050 −0.0160 | 1.74 | 8.562 | 24 |
| 39 | Mn 49 | 0.0149 0.0133 −0.0001 | 1.15 | 6.036 | 23 |
| 40 | Sn 51 | 0.0020 −0.0118 0.0160 | 4.40 | 22.010 | 24 |
| 41 | Sn 51 | 0.0109 −0.0050 −0.0160 | 3.87 | 19.366 | 23 |
| 42 | Sn 51 | 0.0149 0.0133 −0.0001 | 5.34 | 26.689 | 23 |
| 43 | N 1 | −0.0020 0.0118 −0.0160 | 9.63 | 47.620 | 23 |
| 44 | N 1 | −0.0109 0.0050 0.0160 | 12.01 | 58.674 | 23 |
| 45 | N 1 | −0.0149 −0.0133 0.0001 | 16.24 | 83.739 | 23 |
| 46 | N 3 | −0.0020 0.0118 −0.0160 | 10.26 | 53.307 | 23 |
| 47 | N 3 | −0.0109 0.0050 0.0160 | 6.72 | 32.773 | 24 |
| 48 | N 3 | −0.0149 −0.0133 0.0001 | 13.78 | 69.365 | 24 |
| 49 | N 5 | −0.0020 0.0118 −0.0160 | 10.78 | 55.388 | 23 |
| 50 | N 5 | −0.0109 0.0050 0.0160 | 10.28 | 52.394 | 24 |
| 51 | N 5 | −0.0149 −0.0133 0.0001 | 17.79 | 86.772 | 24 |
| 52 | O 13 | −0.0020 0.0118 −0.0160 | 6.34 | 33.674 | 23 |
| 53 | O 13 | −0.0109 0.0050 0.0160 | 6.65 | 33.614 | 24 |
| 54 | O 13 | −0.0149 −0.0133 0.0001 | 7.93 | 39.112 | 23 |
| 55 | O 15 | −0.0020 0.0118 −0.0160 | 2.82 | 15.042 | 23 |
| 56 | O 15 | −0.0109 0.0050 0.0160 | 2.33 | 11.405 | 24 |
| 57 | O 15 | −0.0149 −0.0133 0.0001 | 9.56 | 48.084 | 23 |
| 58 | O 17 | −0.0020 0.0118 −0.0160 | 5.72 | 26.526 | 24 |
| 59 | O 17 | −0.0109 0.0050 0.0160 | 5.50 | 27.860 | 23 |
| 60 | O 17 | −0.0149 −0.0133 0.0001 | 11.54 | 62.496 | 23 |
| 61 | O 19 | −0.0020 0.0118 −0.0160 | 3.01 | 15.683 | 24 |
| 62 | O 19 | −0.0109 0.0050 0.0160 | 4.05 | 21.640 | 24 |
| 63 | O 19 | −0.0149 −0.0133 0.0001 | 6.16 | 30.151 | 23 |
| 64 | O 21 | −0.0020 0.0118 −0.0160 | 5.93 | 29.314 | 24 |
| 65 | O 21 | −0.0109 0.0050 0.0160 | 0.98 | 6.110 | 24 |
| 66 | O 21 | −0.0149 −0.0133 0.0001 | 3.24 | 17.476 | 24 |
| 67 | O 29 | −0.0020 0.0118 −0.0160 | 2.19 | 11.656 | 24 |
| 68 | O 29 | −0.0109 0.0050 0.0160 | 2.56 | 10.986 | 23 |
| 69 | O 29 | −0.0149 −0.0133 0.0001 | 13.29 | 69.954 | 24 |
| 70 | O 31 | −0.0020 0.0118 −0.0160 | 5.57 | 27.897 | 23 |
| 71 | O 31 | −0.0109 0.0050 0.0160 | 4.03 | 22.567 | 23 |
| 72 | O 31 | −0.0149 −0.0133 0.0001 | 4.13 | 20.163 | 23 |
| 73 | O 33 | −0.0020 0.0118 −0.0160 | 5.70 | 27.101 | 24 |
| 74 | O 33 | −0.0109 0.0050 0.0160 | 1.65 | 8.701 | 23 |
| 75 | O 33 | −0.0149 −0.0133 0.0001 | 5.48 | 26.707 | 23 |
| 76 | O 37 | −0.0020 0.0118 −0.0160 | 1.95 | 8.475 | 23 |
| 77 | O 37 | −0.0109 0.0050 0.0160 | 6.96 | 38.968 | 23 |
| 78 | O 37 | −0.0149 −0.0133 0.0001 | 3.65 | 20.049 | 23 |
| 79 | Mn 49 | −0.0020 0.0118 −0.0160 | 1.53 | 7.578 | 23 |
| 80 | Mn 49 | −0.0109 0.0050 0.0160 | 1.74 | 8.566 | 23 |
| 81 | Mn 49 | −0.0149 −0.0133 0.0001 | 1.15 | 6.038 | 24 |
| 82 | Sn 51 | −0.0020 0.0118 −0.0160 | 4.40 | 22.008 | 24 |
| 83 | Sn 51 | −0.0109 0.0050 0.0160 | 3.87 | 19.368 | 24 |
| 84 | Sn 51 | −0.0149 −0.0133 0.0001 | 5.34 | 26.683 | 24 |

## The run that the report quotes

```
DAV:  18    -0.425613259589E+03   -0.15458E-04   -0.28344E-04 13008   0.109E-01    0.302E-02
DAV:  19    -0.425613260921E+03   -0.13319E-05   -0.77853E-05 13236   0.116E-01    0.325E-02
DAV:  20    -0.425613315959E+03   -0.55037E-04   -0.13999E-05  9136   0.337E-02    0.194E-02
DAV:  21    -0.425613331270E+03   -0.15311E-04   -0.10195E-05  8680   0.258E-02    0.546E-03
DAV:  22    -0.425613338097E+03   -0.68270E-05   -0.40810E-06  6800   0.193E-02    0.248E-03
DAV:  23    -0.425613339676E+03   -0.15791E-05   -0.13169E-06  5944   0.178E-02    0.194E-03
DAV:  24    -0.425613339945E+03   -0.26913E-06   -0.99987E-07  5468   0.126E-02
   1 F= -.42561334E+03 E0= -.42561334E+03  d E =-.151521E-12  mag=     9.9999
```

```
  FREE ENERGIE OF THE ION-ELECTRON SYSTEM (eV)
  ---------------------------------------------------
  free  energy   TOTEN  =      -425.61333994 eV

  energy  without entropy=     -425.61333994  energy(sigma->0) =     -425.61333994
 POSITION                                       TOTAL-FORCE (eV/Angst)
 -----------------------------------------------------------------------------------
      8.78783     -1.30328      1.68202        -0.004821     -0.002024     -0.014681
      1.98770     -1.30827      1.71088        -0.005755      0.004965     -0.006774
      6.55332      2.45051      1.06053        -0.005417     -0.004822     -0.037379
      5.26610     -4.75963      1.06767         0.008446      0.011240     -0.000584
      8.38692      0.48657     -4.05974        -1.458134     -1.125803      0.058084
      2.43448     -4.58353      2.81591         0.003132      0.032195     -0.001516
     11.61254      1.31826     -1.76861         0.015639      0.029607      0.014665
      4.81242      1.31327     -1.73974         0.002298      0.011344      0.006637
      8.33414      4.76962     -1.12539         0.006852     -0.001938      0.018247
      7.04693     -2.44052     -1.11826         0.001806     -0.005320      0.012880
     11.16576      4.59352     -2.87364         0.024961     -0.010246      0.001320
      5.22825     -0.46327      4.00194        -0.015273     -0.037313      0.004928
      3.76028     -2.03951     -3.69510        -0.020322      0.014476     -0.010513
      5.91010      0.11884      3.14449        -0.002123      0.029378     -0.020236
      8.66887      5.86192     -0.73150        -0.001240      0.007682     -0.005927
      7.38165     -1.34822     -0.72436        -0.001098      0.008152     -0.002566
     12.43833      2.07240     -2.22750        -0.016783     -0.034625      0.001436
      5.63820      2.06741     -2.19864        -0.015695     -0.027311      0.002449
     11.55581      0.09603     -1.97443        -0.016394      0.009792      0.003587
      4.75568      0.09103     -1.94557        -0.012974      0.016401      0.008831
      8.82055      3.67821     -0.56685        -0.013542     -0.009885      0.007518
      7.53334     -3.53192     -0.55972        -0.012879     -0.002519      0.005776
      7.69015     -0.10885     -3.20222         0.387576      0.294998     -0.241607
      9.83997      2.04950      3.63737         0.004990     -0.024102      0.017183
      7.96204     -2.05742      2.14091         0.015753      0.027365      0.005899
      1.16192     -2.06241      2.16977         0.010806      0.023541      0.001166
      6.06691      3.54191      0.50199         0.018372      0.011306      0.002017
      4.77970     -3.66822      0.50912         0.005734      0.010704     -0.014052
      9.32058      1.17691     -3.80840         0.856587      0.642711      0.184524
      3.38307     -3.87988      3.06718        -0.009707     -0.019900     -0.020756
      8.01230      0.25790     -5.30853         0.181323      0.187813      0.047691
     10.16212      2.41624      1.53105        -0.014991      0.016583      0.010335
      7.35869      2.65881      1.98155         0.017394      0.002707      0.027741
      6.07148     -4.55133      1.98868         0.004523      0.000147      0.002150
      8.84456     -0.08104      1.88784         0.009544     -0.018869     -0.010251
      2.04444     -0.08604      1.91670         0.011590     -0.031471     -0.014807
      9.73841     -1.74404      0.89210        -0.018471      0.008614      0.029662
      2.93828     -1.74903      0.92096        -0.022009     -0.001384      0.016168
      6.21859      1.35821      0.66664         0.003435     -0.007163      0.006542
      4.93138     -5.85193      0.67377        -0.004370     -0.015541      0.000339
     10.21718      3.88987     -3.12491        -0.004447      0.007473      0.017992
      4.27966     -1.16692      3.75067         0.016919      0.022258      0.021285
     10.66196      1.75902     -0.97869         0.021108     -0.008761     -0.025514
      3.86184      1.75403     -0.94982         0.029996     -0.006048     -0.029090
      7.52876      4.56132     -2.04640        -0.015563     -0.001371     -0.016650
      6.24155     -2.64882     -2.03927        -0.015813     -0.000449     -0.013433
      3.43812     -2.40625     -1.58878         0.008202     -0.021378     -0.017439
      5.58794     -0.24791      5.25081         0.015179     -0.016862     -0.010636
      5.72521     -1.07418     -3.44866         0.051875      0.028483     -0.002848
      7.87503      1.08417      3.39093         0.004997     -0.006292      0.001301
      4.04367      3.60757     -0.01800        -0.040953     -0.030665     -0.034130
      2.75646     -3.60257     -0.01087         0.009737      0.012129      0.013034
 -----------------------------------------------------------------------------------
    total drift:                               -0.000186      0.000028     -0.000275
```

## Frequencies at the wave vectors that the supercell holds, in THz

(0.500, 0.500, 0.500): 1.08 1.38 1.75 1.80 1.94 2.03 2.03 2.17 2.64 2.67 3.05 3.29 3.29 3.46 3.47 3.48 3.87 3.93 4.07 4.13 4.30 4.50 4.70 4.76 4.85 4.90 5.01 5.51 5.74 5.99 6.32 6.59 6.67 6.81 6.87 6.99 9.11 10.23 10.40 11.15 11.17 12.04 21.30 21.30 21.66 21.66 21.99 22.03 22.35 22.38 22.52 22.64 22.93 22.97 23.54 23.58 23.60 23.63 24.10 24.16 29.97 30.19 30.43 30.53 31.39 31.67 38.05 38.31 38.47 38.58 39.82 40.82 46.60 46.92 47.08 47.26 47.95 48.66

Further known sources of error: the phonons' missing dipole–dipole term.
